# HSE06 in a strained film for F3-1: MnVFeCl8

Its self-consistent runs, the preliminary ones and those for corrections included. Energies and band edges depend on the program, functional, cutoff and k-points. A gap that is reported also takes in k-points off these meshes
| Program | Functional | Cutoff (eV) | Cell | Å³/atom | k-points | Energy (eV) | Band edges on its mesh (eV) | Pressure (GPa) | Largest force (eV/Å) |
| --- | --- | --- | --- | --- | --- | --- | --- | --- | --- |
| Our DFT code | r2scan+rvv10 (spin) | 500 | Mn2Fe2V2Cl16 | 22.826 | 50 | −39966.18921 |  | −0.092 | 0.0018 |
| Our DFT code | r2scan+rvv10 (spin) | 500 | Mn2Fe2V2Cl16 | 23.055 | 50 | −39966.17861 |  | −0.347 | 0.0006 |
| Our DFT code | r2scan+rvv10 (spin) | 500 | Mn2Fe2V2Cl16 | 23.055 | 50 | −39966.18420 |  | −0.221 | 0.0021 |
| Our DFT code | r2scan+rvv10 (spin) | 500 | Mn2Fe2V2Cl16 | 23.055 | 50 | −39966.17553 |  | −0.348 | 0.0010 |
| Our DFT code | r2scan+rvv10 (spin) | 500 | Mn2Fe2V2Cl16 | 22.826 | 50 | −39966.18391 |  | −0.143 | 0.0017 |
| Our DFT code | r2scan+rvv10 (spin) | 500 | Mn2Fe2V2Cl16 | 22.826 | 50 | −39966.18336 |  | −0.087 | 0.0014 |
| Our DFT code | r2scan+rvv10 (spin) | 500 | Mn2Fe2V2Cl16 | 22.826 | 50 | −39966.18690 |  | −0.087 | 0.0018 |
| Our DFT code | r2scan+rvv10 (spin) | 500 | Mn2Fe2V2Cl16 | 22.652 | 50 | −39966.18737 |  | 0.146 | 0.0023 |
| Our DFT code | r2scan+rvv10 (spin) | 500 | Mn2Fe2V2Cl16 | 23.001 | 50 | −39966.17998 |  | −0.326 | 0.0007 |
| Our DFT code | r2scan+rvv10 (spin) | 500 | Mn2Fe2V2Cl16 | 22.654 | 50 | −39966.18736 |  | 0.145 | 0.0023 |
| Our DFT code | r2scan+rvv10 (spin) | 500 | Mn2Fe2V2Cl16 | 22.999 | 50 | −39966.17998 |  | −0.325 | 0.0007 |
| Our DFT code | hse06 (spin) | 500 | Mn2Fe2V2Cl16 | 22.826 | 7 | −39888.64823 | 3.1162 5.2722 |  |  |
| Our DFT code | r2scan+rvv10 (spin) | 500 | Mn2Fe2V2Cl16 | 22.654 | 50 | −39966.18736 |  |  |  |
| Our DFT code | r2scan+rvv10 (spin) | 500 | Mn2Fe2V2Cl16 | 22.826 | 50 | −39966.18921 |  |  |  |
| Our DFT code | r2scan+rvv10 (spin) | 500 | Mn2Fe2V2Cl16 | 22.999 | 50 | −39966.17998 |  |  |  |
| Our DFT code | hse06 (spin) | 500 | Mn2Fe2V2Cl16 | 22.654 | 7 | −39888.59604 | 3.2501 5.3014 |  |  |
| Our DFT code | hse06 (spin) | 500 | Mn2Fe2V2Cl16 | 22.826 | 7 | −39888.64040 | 3.1498 5.2151 |  |  |
| Our DFT code | hse06 (spin) | 500 | Mn2Fe2V2Cl16 | 22.999 | 7 | −39888.67252 | 3.0502 5.1292 |  |  |
